# A search for the first reaction for S39: TaVCu18As3PO24

Its self-consistent runs, the preliminary ones and those for corrections included. Energies and band edges depend on the cutoff and k-points, and different programs and functionals share no zero
| Program | Functional | Cutoff (eV) | Cell | Å³/atom | k-points | Energy (eV) | Pressure (GPa) | Largest force (eV/Å) |
| --- | --- | --- | --- | --- | --- | --- | --- | --- |
| VASP | r2scan+rvv10 (spin) | 500 | Cu2O2 | 10.677 | 42 | −35.73753 |  | 0.0055 |
| VASP | r2scan+rvv10 (spin) | 600 | Cu2O2 | 10.638 | 57 | −35.72753 | −0.049 | 0.0028 |
| VASP | r2scan+rvv10 | 500 | Cu2O2 | 10.638 | 86 | −35.61277 |  | 0.0047 |
| VASP | r2scan+rvv10 (spin) | 500 | Cu2O2 | 10.638 | 86 | −35.73979 |  | 0.0046 |
| VASP | r2scan+rvv10 (spin) | 500 | Cu2O2 | 10.638 | 86 | −35.78829 |  | 0.0045 |
| VASP | r2scan+rvv10 (spin) | 500 | Cu4O4 | 10.638 | 48 | −71.57899 |  | 0.0021 |
| VASP | r2scan+rvv10 (spin) | 500 | Cu4O4 | 10.638 | 48 | −71.57279 |  | 0.0023 |
| VASP | r2scan+rvv10 (spin) | 500 | Cu4O4 | 10.638 | 50 | −71.60525 |  | 0.1669 |
| VASP | r2scan+rvv10 (spin) | 500 | Cu2O2 | 10.638 | 95 | −35.73916 |  | 0.0037 |
| VASP | r2scan+rvv10 (spin) | 500 | Cu8O8 | 10.638 | 24 | −143.19536 |  | 0.0030 |
| VASP | r2scan+rvv10 (spin) | 500 | Cu4O4 | 10.638 | 44 | −71.63943 |  | 0.0031 |
| VASP | r2scan+rvv10 (spin) | 500 | Cu2O2 | 10.638 | 88 | −35.73871 |  | 0.0046 |
| VASP | r2scan+rvv10 (spin) | 600 | Cu4O4 | 10.655 | 21 | −71.61340 | 0.177 | 0.0060 |
| VASP | r2scan+rvv10 | 600 | Cu2O2 | 10.623 | 57 | −35.60779 | −0.073 | 0.0115 |
| VASP | r2scan+rvv10 (spin) | 600 | Cu4O4 | 10.655 | 58 | −71.61332 | −0.104 | 0.0072 |
| VASP | r2scan+rvv10 | 600 | Cu2O2 | 10.623 | 728 | −35.60753 | −0.034 | 0.0119 |
| VASP | r2scan+rvv10 (spin) | 500 | Cu6As4O16 | 11.381 | 10 | −241.52475 |  | 0.5068 |
| VASP | r2scan+rvv10 (spin) | 600 | Cu6As4O16 | 11.255 | 10 | −241.53754 | −0.020 | 0.0106 |
| VASP | r2scan+rvv10 (spin) | 600 | Cu6As4O16 | 11.255 | 34 | −241.53813 | −0.003 | 0.0109 |
| VASP | r2scan+rvv10 | 500 | Cu6As4O16 | 11.255 | 16 | −239.69889 |  | 0.5558 |
| VASP | r2scan+rvv10 (spin) | 500 | Cu6As4O16 | 11.255 | 16 | −241.58876 |  | 0.0208 |
| VASP | r2scan+rvv10 (spin) | 500 | Cu6As4O16 | 11.255 | 16 | −241.67878 |  | 0.1320 |
| VASP | r2scan+rvv10 (spin) | 500 | Cu6As4O16 | 11.255 | 16 | −241.62341 |  | 0.0661 |
| VASP | r2scan+rvv10 (spin) | 500 | Cu6As4O16 | 11.255 | 16 | −241.63753 |  | 0.1377 |
| VASP | r2scan+rvv10 (spin) | 600 | Cu6As4O16 | 11.255 | 30 | −241.62855 | 0.015 | 0.1420 |
| VASP | r2scan+rvv10 (spin) | 500 | V2Cu2O6 | 9.872 | 14 | −106.99961 |  | 0.2339 |
| VASP | r2scan+rvv10 | 600 | V2Cu2O6 | 9.734 | 14 | −107.05013 | 0.247 | 0.0099 |
| VASP | r2scan+rvv10 | 600 | V2Cu2O6 | 9.734 | 40 | −107.05053 | 0.063 | 0.0083 |
| VASP | r2scan+rvv10 (spin) | 500 | V2Cu2O6 | 9.734 | 18 | −107.01932 |  | 0.0176 |
| VASP | r2scan+rvv10 | 500 | V2Cu2O6 | 9.734 | 18 | −107.01932 |  | 0.0178 |
| VASP | r2scan+rvv10 (spin) | 500 | Ta2P2O10 | 11.914 | 8 | −216.38634 |  | 0.1196 |
| VASP | r2scan+rvv10 | 600 | Ta2P2O10 | 11.618 | 8 | −216.46230 | −0.025 | 0.0230 |
| VASP | r2scan+rvv10 | 600 | Ta2P2O10 | 11.618 | 26 | −216.46298 | −0.044 | 0.0224 |
| VASP | r2scan+rvv10 (spin) | 500 | Al10O16 | 9.125 | 8 | −240.58110 |  | 0.3450 |
| VASP | r2scan+rvv10 (spin) | 600 | Al10O16 | 9.067 | 8 | −240.60409 | 0.070 | 0.0062 |
| VASP | r2scan+rvv10 | 500 | Al10O16 | 9.067 | 10 | −240.20854 |  | 0.4591 |
| VASP | r2scan+rvv10 (spin) | 500 | Al10O16 | 9.067 | 10 | −240.61187 |  | 0.0062 |
| VASP | r2scan+rvv10 (spin) | 500 | Al10O16 | 9.067 | 10 | −240.59540 |  | 0.0713 |
| VASP | r2scan+rvv10 (spin) | 500 | Al10O16 | 9.067 | 18 | −240.59589 |  | 0.0715 |
| VASP | r2scan+rvv10 (spin) | 600 | Al10O16 | 9.067 | 24 | −240.60616 | 0.078 | 0.0064 |
| VASP | r2scan+rvv10 (spin) | 500 | Al4O6 | 8.514 | 13 | −95.09788 |  | 0.0294 |
| VASP | r2scan+rvv10 | 600 | Al4O6 | 8.441 | 10 | −95.10422 | 0.030 | 0.0027 |
| VASP | r2scan+rvv10 | 600 | Al4O6 | 8.441 | 32 | −95.10554 | 0.064 | 0.0028 |
| VASP | r2scan+rvv10 (spin) | 500 | Al4O6 | 9.364 | 20 | −94.79500 |  | 0.0631 |
| VASP | r2scan+rvv10 | 600 | Al4O6 | 9.300 | 13 | −94.79479 | 0.026 | 0.0050 |
| VASP | r2scan+rvv10 | 600 | Al4O6 | 9.300 | 69 | −94.79678 | 0.013 | 0.0050 |
| VASP | r2scan+rvv10 (spin) | 500 | Al16O24 | 8.998 | 8 | −379.15759 |  | 0.0680 |
| VASP | r2scan+rvv10 | 600 | Al16O24 | 8.921 | 6 | −379.18509 | −0.020 | 0.0148 |
| VASP | r2scan+rvv10 | 600 | Al16O24 | 8.921 | 18 | −379.18873 | 0.034 | 0.0150 |
| VASP | r2scan+rvv10 (spin) | 500 | Al1As1O4 | 8.993 | 24 | −57.46980 |  | 0.1347 |
| VASP | r2scan+rvv10 | 600 | Al1As1O4 | 8.895 | 16 | −57.47299 | 0.060 | 0.0092 |
| VASP | r2scan+rvv10 | 600 | Al1As1O4 | 8.895 | 72 | −57.47618 | 0.079 | 0.0066 |
| VASP | r2scan+rvv10 (spin) | 500 | Al6P6O24 | 13.251 | 6 | −335.39724 |  | 0.1017 |
| VASP | r2scan+rvv10 | 600 | Al6P6O24 | 12.320 | 6 | −335.66633 | −0.071 | 0.0257 |
| VASP | r2scan+rvv10 | 600 | Al6P6O24 | 12.320 | 18 | −335.66631 | −0.085 | 0.0259 |
| VASP | r2scan+rvv10 (spin) | 500 | Ta4Al4O16 | 10.022 | 10 | −400.31047 |  | 0.1751 |
| VASP | r2scan+rvv10 | 600 | Ta4Al4O16 | 9.951 | 8 | −400.33725 | 0.039 | 0.0058 |
| VASP | r2scan+rvv10 | 600 | Ta4Al4O16 | 9.951 | 24 | −400.33935 | 0.050 | 0.0059 |
| VASP | r2scan+rvv10 (spin) | 500 | Al2V2As2O12 | 9.220 | 9 | −185.92238 |  | 0.2208 |
| VASP | r2scan+rvv10 (spin) | 600 | Al2V2As2O12 | 9.165 | 9 | −185.97309 | −0.005 | 0.0211 |
| VASP | r2scan+rvv10 (spin) | 600 | Al2V2As2O12 | 9.165 | 24 | −185.97691 | −0.007 | 0.0195 |
| VASP | r2scan+rvv10 | 500 | Al2V2As2O12 | 9.165 | 12 | −184.91085 |  | 0.4974 |
| VASP | r2scan+rvv10 (spin) | 500 | Al2V2As2O12 | 9.165 | 12 | −185.94020 |  | 0.0153 |
| VASP | r2scan+rvv10 (spin) | 500 | Al2V2As2O12 | 9.165 | 12 | −185.96481 |  | 0.0432 |
| VASP | r2scan+rvv10 (spin) | 500 | Al4V4As4O24 | 9.165 | 8 | −371.90563 |  | 0.0477 |
| VASP | r2scan+rvv10 (spin) | 500 | Al2V2As2O12 | 9.165 | 15 | −185.93790 |  | 0.0149 |
| VASP | r2scan+rvv10 (spin) | 500 | Al4V4As4O24 | 9.165 | 8 | −371.87279 |  | 0.0198 |
| VASP | r2scan+rvv10 (spin) | 600 | Al2V2As2O12 | 9.165 | 24 | −186.00153 | −0.069 | 0.0515 |
